# Local structure and the atoms' vibrations: Tb2H5Cl, polymorph S6

The nominal charges in Tb2H5Cl are Tb +3, H -1 and Cl -1.

Local structure and the atoms' vibrations of polymorph S6: near contacts, from the learned potential's harmonic phonons
| Pair | Contacts in the primitive cell | Mean length (Å) | Static variance (Å²) | Thermal σ² at 20 K (Å²) | At 300 K | Range of lengths (Å) | Range of σ² at 300 K |
| --- | --- | --- | --- | --- | --- | --- | --- |
| H–H | 116 | 2.344 | 0.0114 | 0.0325 | 0.0351 | 2.063 to 2.452 | 0.0281 to 0.0379 |
| H–Cl | 32 | 2.906 | 0.0064 | 0.0203 | 0.0246 | 2.767 to 2.952 | 0.0182 to 0.0268 |
| Tb–H | 144 | 2.262 | 0.0102 | 0.0168 | 0.0193 | 2.124 to 2.365 | 0.0132 to 0.0255 |
| Tb–Cl | 24 | 2.771 | 0.0000 | 0.0029 | 0.0069 | 2.771 to 2.771 | 0.0069 to 0.0069 |

The atoms' vibrations in S6, where β is the reduced partition function ratio for a nominal isotope one unit heavier than the element's mean mass
| Element | Kinetic energy at 300 K (meV) | Mean force constant (N/m) | 1000 ln β per mass unit at 300 K | At 600 K |
| --- | --- | --- | --- | --- |
| H | 96.93 | 67 | 1120.32 | 355.78 |
| Cl | 41.59 | 81 | 2.98 | 0.76 |
| Tb | 40.28 | 203 | 0.36 | 0.10 |

Limits and warnings
The motion is harmonic, so the peaks are symmetric. These values have no error bar of their own.
With the force constants interpolated between the supercell's own wave vectors, S6 has imaginary modes down to 6.95i THz, which are left out of any sum that meets them. At q = (1/3, −1/3, 0) in the conventional cell's reciprocal axes, interpolation gives 6.95i THz, and a supercell that holds that wave vector gives 6.91i THz. So the structure may distort when cold, and values that hang on the lowest modes are unsure.
For Tb in S6 42% of the rms force isn't harmonic at 100 K, so that element's motion is rough from there.
No separate long-range electric term is added to the phonons, so the splitting of longitudinal from transverse optical modes is missing at Γ and rough near it.
A shell ends at the widest gap in its distances that begins within 1.35 times the shortest. For loose contacts a small change of structure can move that end far, so their counts and means can't be compared between polymorphs. The H–H contacts stop at 2.452 Å, and the next is at 2.875 Å. The H–Cl contacts stop at 2.952 Å, and the next is at 4.519 Å.
No G(r) is given for neutrons, since the mean scattering length that divides it is near zero or isn't tabulated.
Hydrogen's ln β is rough, since it is first order in a mass that doubles.

Wall time and hardware
The phonons, the pair distributions and the neutron spectra together, in the learned potential, for S6 (64 atoms in the cell): 211 s on one H100 and 20 CPU cores, both shared with up to five other calculations.
